# A search for the first reaction for S2: TlPPo3

Its self-consistent runs, the preliminary ones and those for corrections included. Energies and band edges depend on the program, functional, cutoff and k-points. VASP's pressures are less well converged than its energies
| Program | Functional | Cutoff (eV) | Cell | Å³/atom | k-points | Energy (eV) | Pressure (GPa) | Largest force (eV/Å) |
| --- | --- | --- | --- | --- | --- | --- | --- | --- |
| VASP | r2scan+rvv10 (spin) | 500 | Po3 | 38.978 | 9 | −176.42415 |  | 0.1847 |
| VASP | r2scan+rvv10 | 600 | Po3 | 37.831 | 9 | −176.47221 | −0.032 | 0.0028 |
| VASP | r2scan+rvv10 | 600 | Po3 | 37.831 | 31 | −176.51426 | −0.192 | 0.0211 |
| VASP | r2scan+rvv10 (spin) | 500 | Tl8Po8 | 36.729 | 6 | −894.48234 |  | 0.0911 |
| VASP | r2scan+rvv10 | 600 | Tl8Po8 | 35.153 | 6 | −894.75648 | 0.026 | 0.0119 |
| VASP | r2scan+rvv10 | 600 | Tl8Po8 | 35.153 | 9 | −894.60685 | 0.101 | 0.0178 |
| VASP | r2scan+rvv10 | 600 | Tl8Po8 | 35.153 | 15 | −894.77607 | −0.004 | 0.0655 |
| VASP | r2scan+rvv10 | 600 | Tl8Po8 | 34.894 | 15 | −894.88982 | −0.040 | 0.0138 |
| VASP | r2scan+rvv10 (spin) | 500 | Tl32Po32 | 34.087 | 2 | −3579.14635 |  | 0.5466 |
| VASP | r2scan+rvv10 | 600 | Tl32Po32 | 34.965 | 2 | −3580.08646 | −0.010 | 0.0273 |
| VASP | r2scan+rvv10 | 600 | Tl32Po32 | 34.965 | 6 | −3579.35481 | 0.087 | 0.2055 |
| VASP | r2scan+rvv10 | 600 | Tl32Po32 | 34.965 | 11 | −3579.33018 | 0.112 | 0.1531 |
| VASP | r2scan+rvv10 (spin) | 500 | Po18Tl6 | 37.579 | 5 | −1375.94701 |  | 0.2414 |
| VASP | r2scan+rvv10 | 600 | Po18Tl6 | 36.644 | 6 | −1376.40906 | 0.008 | 0.0216 |
| VASP | r2scan+rvv10 | 600 | Po18Tl6 | 36.644 | 20 | −1375.88115 | 0.282 | 0.1108 |
| VASP | r2scan+rvv10 | 600 | Po18Tl6 | 36.923 | 20 | −1375.96107 | −0.038 | 0.0260 |
| VASP | r2scan+rvv10 (spin) | 500 | Si10O16 | 19.037 | 7 | −242.55733 |  | 0.3786 |
| VASP | r2scan+rvv10 | 600 | Si10O16 | 17.388 | 6 | −242.94503 | 0.228 | 0.4339 |
| VASP | r2scan+rvv10 | 600 | Si10O16 | 17.166 | 7 | −242.96250 | −0.009 | 0.0370 |
| VASP | r2scan+rvv10 | 600 | Si10O16 | 17.166 | 26 | −242.96270 | −0.005 | 0.0368 |
| VASP | r2scan+rvv10 (spin) | 500 | Si12O26 | 24.976 | 4 | −353.94019 |  | 2.5350 |
| VASP | r2scan+rvv10 (spin) | 600 | Si12O26 | 21.070 | 4 | −354.52101 | −0.002 | 0.0157 |
| VASP | r2scan+rvv10 (spin) | 600 | Si12O26 | 21.024 | 4 | −354.52005 | 0.007 | 0.0086 |
| VASP | r2scan+rvv10 | 500 | Si12O26 | 21.024 | 4 | −350.92967 |  | 1.7791 |
| VASP | r2scan+rvv10 (spin) | 500 | Si12O26 | 21.024 | 4 | −354.54702 |  | 0.0111 |
| VASP | r2scan+rvv10 (spin) | 500 | Si12O26 | 21.024 | 4 | −354.54254 |  | 0.0208 |
| VASP | r2scan+rvv10 (spin) | 500 | Si12O26 | 21.024 | 4 | −354.54325 |  | 0.0136 |
| VASP | r2scan+rvv10 (spin) | 500 | Si12O26 | 21.024 | 4 | −354.54449 |  | 0.0127 |
| VASP | r2scan+rvv10 (spin) | 600 | Si12O26 | 21.024 | 13 | −354.51946 | −0.006 | 0.0086 |
| VASP | r2scan+rvv10 (spin) | 500 | Si12O26 | 24.976 | 7 | −353.94157 |  | 2.5230 |
| VASP | r2scan+rvv10 (spin) | 500 | Si12O26 | 24.976 | 7 | −353.94156 |  | 2.5224 |
| VASP | r2scan+rvv10 (spin) | 500 | Si12O26 | 24.976 | 7 | −353.94225 |  | 2.5099 |
| VASP | r2scan+rvv10 (spin) | 500 | Si12O26 | 24.976 | 7 | −353.94170 |  | 2.5090 |
| VASP | r2scan+rvv10 (spin) | 600 | Si12O26 | 21.070 | 4 | −354.51576 | −0.003 | 0.0405 |
| VASP | r2scan+rvv10 (spin) | 600 | Si12O26 | 21.035 | 4 | −354.51530 | 0.014 | 0.0083 |
| VASP | r2scan+rvv10 (spin) | 500 | Si3O6 | 12.652 | 13 | −88.07432 |  | 0.0494 |
| VASP | r2scan+rvv10 | 600 | Si3O6 | 12.206 | 7 | −88.09408 | −0.076 | 0.0245 |
| VASP | r2scan+rvv10 | 600 | Si3O6 | 12.206 | 27 | −88.09413 | −0.070 | 0.0245 |
| VASP | r2scan+rvv10 (spin) | 500 | Si3O6 | 12.651 | 13 | −88.07486 |  | 0.0478 |
| VASP | r2scan+rvv10 | 600 | Si3O6 | 12.202 | 7 | −88.09402 | −0.085 | 0.0251 |
| VASP | r2scan+rvv10 | 600 | Si3O6 | 12.202 | 27 | −88.09407 | −0.088 | 0.0248 |
| VASP | r2scan+rvv10 (spin) | 500 | Si6O12 | 12.727 | 9 | −176.09849 |  | 0.1143 |
| VASP | r2scan+rvv10 | 600 | Si6O12 | 12.127 | 9 | −176.16786 | 0.059 | 0.0090 |
| VASP | r2scan+rvv10 | 600 | Si6O12 | 12.127 | 35 | −176.16774 | 0.035 | 0.0101 |
| VASP | r2scan+rvv10 (spin) | 500 | Si4P8 | 15.653 | 6 | −107.89240 |  | 0.0113 |
| VASP | r2scan+rvv10 | 600 | Si4P8 | 15.515 | 8 | −107.81483 | 0.142 | 0.0038 |
| VASP | r2scan+rvv10 | 600 | Si4P8 | 15.515 | 22 | −107.77633 | 0.252 | 0.0409 |
| VASP | r2scan+rvv10 (spin) | 500 | Tl8Si10O24 | 17.029 | 4 | −748.27318 |  | 0.1109 |
| VASP | r2scan+rvv10 | 600 | Tl8Si10O24 | 16.202 | 4 | −748.44179 | 0.074 | 0.0312 |
| VASP | r2scan+rvv10 | 600 | Tl8Si10O24 | 16.202 | 14 | −748.44907 | 0.050 | 0.0301 |
| VASP | r2scan+rvv10 (spin) | 500 | Tl8Po20 | 39.662 | 4 | −1598.69313 |  | 0.2154 |
| VASP | r2scan+rvv10 | 600 | Tl8Po20 | 38.019 | 4 | −1599.28463 | −0.014 | 0.0174 |
| VASP | r2scan+rvv10 | 600 | Tl8Po20 | 38.052 | 4 | −1599.28556 | −0.022 | 0.0192 |
| VASP | r2scan+rvv10 | 600 | Tl8Po20 | 38.052 | 10 | −1599.32066 | −0.021 | 0.0332 |
